# Thermal conductivity of the lattice: K3RbV8Ag3AuO24, polymorph S731

The DFT runs are in VASP (r²SCAN+rVV10).

The nominal charges in K3RbV8Ag3AuO24 are K +1, Rb +1, V +5, Ag +1, Au +1 and O -2.

Thermal conductivity of the lattice of polymorph S731, from three-phonon and isotope scattering in the learned potential (phono3py, relaxation times, with the terms between branches)
| T (K) | Mean over directions (W/(m K)) | Share from coherence between branches |
| --- | --- | --- |
| 100 | 0.525 | 68% |
| 200 | 0.717 | 71% |
| 300 | 0.848 | 70% |
| 600 | 0.959 | 78% |
| 900 | 0.982 | 84% |

At 300 K, in W/(m K)
| Mean | Error bar | Along a | Along b | Along c | Mean with 30 nm grains |
| --- | --- | --- | --- | --- | --- |
| 0.85 | ±0.05 | 0.878 | 0.863 | 0.917 | 0.828 |

Sources of the error bar of S731, added in quadrature
| Source | Arithmetic | Change (W/(m K)) |
| --- | --- | --- |
| Mesh, carried on to an endless one | (0.848 − 0.831)/(∛(125/48) − 1) | 0.045 |
| Range of the constants | 0.819 − 0.831 | −0.012 |
| The potential against DFT, in the particle part | 0.251 × (1.00²/1.01^3.5 − 1) | −0.009 |
| The potential against DFT, in the coherence | 0.597 × (1/√1.01 − 1) | −0.003 |

Diffusivity κ/C and effusivity √(κC) of S731, from the mean conductivity and the harmonic heat capacity
| T (K) | κ (W/(m K)) | C (MJ/(m³ K)) | Diffusivity (mm²/s) | Effusivity (W √s/(m² K)) |
| --- | --- | --- | --- | --- |
| 100 | 0.525 | 1.18 | 0.446 | 790 |
| 300 | 0.848 | 2.03 | 0.417 | 1310 |
| 600 | 0.959 | 2.41 | 0.397 | 1520 |

The modes of S731 at 300 K, with medians weighted by the heat carried as particles
| Median frequency (THz) | Speed (km/s) | Lifetime (ps) | Mean free path (nm) |
| --- | --- | --- | --- |
| 20.5 | 4.34 | 0.52 | 2.5 |

Anharmonicity of S731
| T (K) | Width ÷ frequency, capped at 100%, mean by heat capacity | Heat capacity in overdamped modes | Anharmonic share of the rms force |
| --- | --- | --- | --- |
| 100 | 7.7% | 0.0% | 21% |
| 300 | 16.2% | 0.5% | 40% |
| 600 | 27.1% | 3.5% | 69% |

The potential's forces over r²SCAN+rVV10's, in a shaken cell of S731
| Part | Ratio | Rms miss |
| --- | --- | --- |
| Harmonic | 1.01 | 2% |
| Anharmonic | 1.00 | 2% |

Limits and warnings
The bar is the mean's alone, and covers the mesh and the range of the third-order constants, and the potential's difference from DFT. It doesn't cover the harmonic supercell's size, four-phonon scattering, the shift of frequencies with temperature or defects, which may matter more. The values along a, b and c understate the anisotropy: on the same mesh the principal values of S731 at 300 K are 0.562, 0.677 and 1.31 W/(m K).
In S731 the modes' widths at 300 K average 16% of their frequencies, counting none as over 100%, and modes wider than their frequency hold 0.5% of the heat capacity. The theory takes the widths to be small, so the value is far rougher than its bar.
With the force constants interpolated between the supercell's own wave vectors, S731 has imaginary modes down to 0.45i THz, which are left out of any sum that meets them. At q = (2/11, −1/11, −2/11) in the conventional cell's reciprocal axes, interpolation gives 0.45i THz, and a supercell that holds that wave vector gives 0.28 THz. So that mode is an artefact of the interpolation. False softness tends to overstate the atoms' thermal motion, and makes other values that hang on the lowest modes less sure.
In S731 40% of the rms force at 300 K isn't harmonic, so its values at that temperature and above are rough.
No separate long-range electric term is added to the phonons, so the splitting of longitudinal from transverse optical modes is missing at Γ and rough near it.
The values are for a perfect crystal, and assume that the phase survives at each temperature.

Wall time and hardware
The test of anharmonicity, the third-order constants and phono3py's three runs, in the learned potential, for S731 (40 atoms in the cell): 1,235 s on one H100 and 20 CPU cores, both shared with up to five other calculations.
Three self-consistent points with forces in r²SCAN+rVV10 (VASP, without symmetry), for S731 (40 atoms in the cell): 33 min on 60 CPU cores.


Relaxed in the learned potential, S731 has the same structure as S751, with no atom over 0.01 Å from its counterpart. So these
  values are that one structure's, and can't tell those polymorphs apart.

The terms between branches here have Lorentzian lines, which overstate the pairs of modes that lie far apart in frequency. A rough
  test took the modes as damped oscillators instead, with 16 wave vectors, a small supercell and the widths found before. At 300 K
  it lowers the mean conductivity of S731 by 18%, or 27% in the worst direction. So the values with Lorentzians are probably too
  high by about that much, which their bars don't cover.

These values are the first run's, whose Lorentzian lines overstate the terms between branches. Those of the later run, with no
  mesh and with damped oscillators, replace them.